# A pull to the peak of the stress for S7: PoGeO3

Its self-consistent runs, the preliminary ones and those for corrections included. Energies and band edges depend on the cutoff and k-points, and different programs and functionals share no zero. A gap that is reported also takes in k-points off these meshes. More runs aren't shown, and the results use them
| Program | Functional | Cutoff (eV) | Cell | Å³/atom | k-points | Energy (eV) | Band edges on its mesh (eV) | Pressure (GPa) | Largest force (eV/Å) |
| --- | --- | --- | --- | --- | --- | --- | --- | --- | --- |
| Our DFT code | r2scan+rvv10 | 500 | Ge4Po4O12 | 13.852 | 42 | −91629.72478 | 10.7241 11.6866 | −0.156 | 0.0014 |
| Our DFT code | r2scan+rvv10 | 500 | Ge4Po4O12 | 13.991 | 42 | −91629.70397 | 10.5341 11.4848 | −1.768 | 0.0012 |
| Our DFT code | r2scan+rvv10 | 500 | Ge4Po4O12 | 13.991 | 42 | −91629.71070 | 10.5496 11.4595 | −1.351 | 0.0003 |
| Our DFT code | r2scan+rvv10 | 500 | Ge4Po4O12 | 13.851 | 42 | −91629.70358 | 10.7525 11.6982 | −0.065 | 0.0011 |
| Our DFT code | r2scan+rvv10 | 500 | Ge4Po4O12 | 13.870 | 42 | −91629.72583 | 10.6942 11.6538 | −0.340 | 0.0011 |
| Our DFT code | r2scan+rvv10 | 500 | Ge4Po4O12 | 14.099 | 42 | −91629.60354 | 10.2645 11.3143 | −1.183 | 0.0005 |
| Our DFT code | r2scan+rvv10 | 500 | Ge4Po4O12 | 14.105 | 24 | −91629.60328 | 10.3232 11.2727 | −1.233 | 0.0018 |
| Our DFT code | r2scan+rvv10 | 500 | Ge4Po4O12 | 14.105 | 42 | −91629.60368 | 10.2586 11.3053 | −1.233 | 0.0022 |
| Our DFT code | r2scan+rvv10 | 500 | Ge4Po4O12 | 14.402 | 24 | −91629.25418 | 9.7729 10.8695 | −2.026 | 0.0080 |
| Our DFT code | r2scan+rvv10 | 500 | Ge4Po4O12 | 14.422 | 24 | −91629.25472 | 9.7508 10.8361 | −2.189 | 0.0055 |
| Our DFT code | r2scan+rvv10 | 500 | Ge4Po4O12 | 14.723 | 24 | −91628.75444 | 9.2253 10.4448 | −2.532 | 0.0032 |
| Our DFT code | r2scan+rvv10 | 500 | Ge4Po4O12 | 14.757 | 24 | −91628.75595 | 9.1915 10.3950 | −2.743 | 0.0074 |
| Our DFT code | r2scan+rvv10 | 500 | Ge4Po4O12 | 15.079 | 24 | −91628.18783 | 8.7237 10.0168 | −2.326 | 0.0032 |
| Our DFT code | r2scan+rvv10 | 500 | Ge4Po4O12 | 15.164 | 24 | −91628.19395 | 8.6396 9.8966 | −2.702 | 0.0030 |
| Our DFT code | r2scan+rvv10 | 500 | Ge4Po4O12 | 15.193 | 24 | −91628.19457 | 8.6104 9.8553 | −2.819 | 0.0054 |
| Our DFT code | r2scan+rvv10 | 500 | Ge4Po4O12 | 15.622 | 24 | −91627.68728 | 8.1380 9.4540 | −1.552 | 0.0030 |
| Our DFT code | r2scan+rvv10 | 500 | Ge4Po4O12 | 15.753 | 24 | −91627.69813 | 8.0144 9.2841 | −2.073 | 0.0047 |
| Our DFT code | r2scan+rvv10 | 500 | Ge4Po4O12 | 15.781 | 24 | −91627.69837 | 7.9884 9.2469 | −2.162 | 0.0069 |
| Our DFT code | r2scan+rvv10 | 500 | Ge4Po4O12 | 15.408 | 24 | −91627.92867 | 8.3619 9.6383 | −2.286 | 0.0093 |
| Our DFT code | r2scan+rvv10 | 500 | Ge4Po4O12 | 15.465 | 24 | −91627.93020 | 8.3052 9.5602 | −2.532 | 0.0038 |
| Our DFT code | r2scan+rvv10 | 500 | Ge4Po4O12 | 15.329 | 24 | −91628.05948 | 8.4531 9.7027 | −2.697 | 0.0024 |
